# A swap for F3-1: Hf8GaMo4

Its self-consistent runs, the preliminary ones and those for corrections included. Energies and band edges depend on the cutoff and k-points, and different programs and functionals share no zero
| Program | Functional | Cutoff (eV) | Cell | Å³/atom | k-points | Energy (eV) | Pressure (GPa) | Largest force (eV/Å) |
| --- | --- | --- | --- | --- | --- | --- | --- | --- |
| Our DFT code | r2scan+rvv10 | 500 | Hf8Mo4Ga1 | 19.238 | 16 | −149497.58296 | 0.102 | 0.0627 |
| Our DFT code | r2scan+rvv10 | 500 | Hf8Mo4Ga1 | 19.245 | 47 | −149497.60144 | 0.010 | 0.0090 |
| Our DFT code | r2scan+rvv10 | 500 | Hf8Mo4Ga1 | 19.245 | 113 | −149497.59761 | 0.042 | 0.0199 |
| Our DFT code | r2scan+rvv10 | 500 | Hf32Mo16Ga4 | 19.245 | 14 | −597989.98548 | −0.031 | 0.0146 |
| Our DFT code | r2scan+rvv10 (spin) | 500 | Hf32Mo16Ga4 | 19.245 | 14 | −597989.98548 | −0.031 | 0.0146 |
| Our DFT code | r2scan+rvv10 | 500 | Hf32Mo16Ga4 | 19.245 | 14 | −597990.06562 | 0.238 | 0.0141 |
| Our DFT code | r2scan+rvv10 (spin) | 500 | Hf32Mo16Ga4 | 19.245 | 14 | −597990.06562 | 0.238 | 0.0140 |
| Our DFT code | r2scan+rvv10 | 500 | Hf32Mo16Ga4 | 19.245 | 14 | −597989.98562 | 0.145 | 0.0199 |
| Our DFT code | r2scan+rvv10 (spin) | 500 | Hf32Mo16Ga4 | 19.245 | 14 | −597989.98562 | 0.145 | 0.0199 |
| Our DFT code | r2scan+rvv10 | 500 | Hf8Mo4Ga1 | 19.245 | 183 | −149497.59659 | 0.051 | 0.0237 |
| Our DFT code | r2scan+rvv10 | 500 | Hf8Mo4Ga1 | 19.245 | 55 | −149497.59032 |  |  |
| Our DFT code | r2scan+rvv10 | 500 | Hf8Mo4Ga1 | 19.245 | 34 | −149497.61104 | 0.032 | 0.0272 |
| Our DFT code | r2scan+rvv10 | 500 | Hf32Mo16Ga4 | 19.245 | 82 | −597989.99951 | 0.257 | 0.0217 |
| Our DFT code | r2scan+rvv10 | 500 | Hf32Mo16Ga4 | 19.245 | 82 | −597989.91777 | 0.165 | 0.0273 |
| Our DFT code | r2scan+rvv10 | 500 | Hf32Mo16Ga4 | 19.245 | 82 | −597989.91268 | −0.009 | 0.0215 |
| Our DFT code | r2scan+rvv10 | 500 | Hf32Mo16Ga4 | 19.245 | 14 | −597990.44511 | 0.023 | 0.0117 |
